# The study of self-trapping for F1-1: Na15TaVSbO15

Its other runs
| Program | Run | Functional | Cutoff or basis | Atoms | k-mesh | Energy (eV) | Levels round the gap (eV) |
| --- | --- | --- | --- | --- | --- | --- | --- |
| VASP | supercell | pbesol | 300 eV | 66 | one point | −374.99421 | 1.966 1.982 4.165 4.194 |
| VASP | supercell | r2scan+rvv10 | 420 eV | 66 | one point | −581.33720 | 1.194 1.213 3.674 3.701 |
| VASP | supercell distorted for a carrier | pbesol | 300 eV | 66 | one point | −374.38022 | 2.498 2.951 4.061 4.079 |
| VASP | supercell distorted for a carrier | pbesol | 300 eV | 66 | one point | −374.43830 | 2.558 2.886 4.072 4.090 |
| VASP | supercell distorted for a carrier | pbesol | 300 eV | 66 | one point | −374.38565 | 2.536 2.948 4.068 4.086 |
| VASP | supercell distorted for a carrier | pbesol | 300 eV | 66 | one point | −374.34603 | 2.509 2.987 4.066 4.083 |
| VASP | supercell distorted for a carrier | pbesol | 300 eV | 66 | one point | −374.30937 | 2.534 3.025 4.066 4.088 |
| VASP | supercell distorted for a carrier | r2scan+rvv10 | 420 eV | 66 | one point | −580.69041 | 1.786 2.241 3.586 3.600 |
| VASP | supercell distorted for a carrier | r2scan+rvv10 | 420 eV | 66 | one point | −580.72647 | 1.848 2.196 3.584 3.600 |
| VASP | supercell | pbesol | 300 eV | 66 | one point | −374.99292 | 1.964 1.981 4.166 4.194 |
| VASP | supercell | pbesol | 300 eV | 66 | one point | −374.99313 | 1.965 1.982 4.166 4.194 |
| VASP | supercell distorted for a carrier | r2scan+rvv10 | 420 eV | 66 | one point | −580.65773 | 1.793 2.275 3.579 3.591 |
| VASP | supercell | pbesol | 300 eV | 66 | one point | −374.99340 | 1.965 1.982 4.168 4.196 |
